# A search for the easiest sulfiding for F1-1: SrLi2ThO4

Its self-consistent runs, the preliminary ones and those for corrections included. Energies and band edges depend on the cutoff and k-points, and different programs and functionals share no zero
| Program | Functional | Cutoff (eV) | Cell | Å³/atom | k-points | Energy (eV) | Pressure (GPa) | Largest force (eV/Å) |
| --- | --- | --- | --- | --- | --- | --- | --- | --- |
| VASP | r2scan+rvv10 (spin) | 500 | Li2O1 | 7.961 | 16 | −19.90133 |  | 0.0000 |
| VASP | r2scan+rvv10 | 600 | Li2O1 | 7.968 | 10 | −19.90801 | 0.002 | 0.0000 |
| VASP | r2scan+rvv10 | 600 | Li2O1 | 7.968 | 35 | −19.90823 | 0.003 | 0.0000 |
| VASP | r2scan+rvv10 (spin) | 500 | Sr1O1 | 17.213 | 10 | −31.40362 |  | 0.0000 |
| VASP | r2scan+rvv10 | 600 | Sr1O1 | 16.991 | 10 | −31.40399 | 0.029 | 0.0000 |
| VASP | r2scan+rvv10 | 600 | Sr1O1 | 16.991 | 29 | −31.40436 | 0.030 | 0.0000 |
| VASP | r2scan+rvv10 (spin) | 500 | Th1O2 | 14.642 | 10 | −97.56986 |  | 0.0000 |
| VASP | r2scan+rvv10 | 600 | Th1O2 | 14.566 | 8 | −97.57000 | 0.072 | 0.0000 |
| VASP | r2scan+rvv10 | 600 | Th1O2 | 14.566 | 22 | −97.57022 | 0.070 | 0.0000 |
| VASP | r2scan+rvv10 | 600 | S1H2 | 650.000 | 1 | −14.82476 | −0.001 | 0.0001 |
| VASP | r2scan+rvv10 | 600 | S1H2 | 650.000 | 1 | −14.82476 | −0.001 | 0.0002 |
| VASP | r2scan+rvv10 | 600 | O1H2 | 650.000 | 1 | −15.06425 | −0.002 | 0.0013 |
| VASP | r2scan+rvv10 | 600 | O1H2 | 650.000 | 1 | −15.06426 | −0.002 | 0.0012 |
| VASP | r2scan+rvv10 (spin) | 500 | Sr1S1 | 27.654 | 10 | −32.35465 |  | 0.0000 |
| VASP | r2scan+rvv10 | 600 | Sr1S1 | 27.255 | 8 | −32.35205 | −0.009 | 0.0000 |
| VASP | r2scan+rvv10 | 600 | Sr1S1 | 27.255 | 20 | −32.35775 | −0.011 | 0.0000 |
